# Charges and bonding: CsRbZn3AuH9, polymorph S148

Calculated with VASP (r²SCAN+rVV10, r²SCAN and HSE06).

The nominal charges in CsRbZn3AuH9 are Cs +1, Rb +1, Zn +2, Au +1 and H -1.

Charges and bonding of CsRbZn3AuH9 in polymorph S148
Structure: S148 (P1), 30 atoms
Method: Bader basins of the density in r²SCAN with rVV10, by critic2

Bader charges (e) and basin volumes (Å³), as each element's mean (± is the change with lighter settings and to HSE06, and at least 0.01)
Cs: +0.82 ± 0.01, nominal charge +1, volume 39.6
Rb: +0.84 ± 0.01, nominal charge +1, volume 30.4
Zn: +0.55 ± 0.01, nominal charge +2, volume 16.4, sites from +0.49 to +0.59
H: -0.30 ± 0.01, nominal charge -1, volume 11.0, sites from -0.49 to 0.00
Au: -0.64 ± 0.03, nominal charge +1, volume 28.1
Nominal charges are assumed with the formula, for every polymorph alike, and need not be this structure's oxidation states

Hirshfeld charges (e), as each element's mean
Cs +0.31, Rb +0.31, Zn +0.10, H -0.10, Au +0.01

Least density on the line between neighbours (e/Å³), as a mean, with their mean distance and the ELF there
H–H: 1.82 at 0.75 Å, ELF 1.00
H–Au: 0.74 at 1.74 Å, ELF 0.45
Zn–H: 0.56 at 1.70 Å, ELF 0.42
Zn–Au: 0.34 at 2.63 Å, ELF 0.29
Zn–Zn: 0.30 at 2.51 Å, ELF 0.36
Au–Au: 0.22 at 3.16 Å, ELF 0.28
Cs–Au: 0.07 at 3.61 Å, ELF 0.04
Cs–H: 0.06 at 3.12 Å, ELF 0.04

Range of the smooth density's electrostatic energy at the nuclei, among each element's sites (eV; not core levels: no exchange, correlation or one-centre terms)
Cs 0.18, Rb 0.07, Zn 0.20, H 3.16, Au 0.01

Wall time and hardware
Rough PBE steps, only to start the orbitals (for the charges), in VASP at 600 eV, 30 atoms of S148 (P1), 19 k-points, 110 bands: 114 s on 16 CPU cores (AMD EPYC)
r²SCAN+rVV10, self-consistent (for the charges), in VASP at 600 eV, 30 atoms of S148 (P1), 19 k-points, 110 bands: 735 s on 16 CPU cores (AMD EPYC)
r²SCAN+rVV10, ELF of converged orbitals (for the charges), in VASP at 600 eV, 30 atoms of S148 (P1), 19 k-points, 112 bands: 9 s on 16 CPU cores (AMD EPYC)
Rough PBE steps, only to start the orbitals (for the charges' error bars), in VASP at 500 eV, 30 atoms of S148 (P1), 8 k-points, 120 bands: 21 s on 60 CPU cores (Intel(R) Xeon(R) Processor)
r²SCAN, self-consistent (for the charges' error bars), in VASP at 500 eV, 30 atoms of S148 (P1), 8 k-points, 120 bands: 35 s on 60 CPU cores (Intel(R) Xeon(R) Processor)
HSE06, self-consistent from converged r²SCAN orbitals (for the charges' error bars), in VASP at 500 eV, 30 atoms of S148 (P1), 8 k-points, 105 bands: 272 s on 60 CPU cores (Intel(R) Xeon(R) Processor)
Bader basins in critic2, 30 atoms of S148 (P1), grid 120×144×160: 7.2 s with 16 CPU threads (AMD EPYC)
Hirshfeld charges in critic2, 30 atoms of S148 (P1), grid 120×144×160: 20.5 s with 16 CPU threads (AMD EPYC)
